# Powder patterns and thermal motion: Sn4B6Pb5O18, polymorph S98

DFT here is VASP in r²SCAN+rVV10.

The nominal charges in Sn4B6Pb5O18 are Sn +2, B +3, Pb +2 and O -2.

Conventional cell of polymorph S98 in DFT, without thermal expansion
| Space group | a (Å) | b | c | α (°) | β | γ |
| --- | --- | --- | --- | --- | --- | --- |
| P1 | 5.015 | 8.417 | 13.393 | 78.1 | 79.6 | 74.1 |

Its highest X-ray peaks from 2θ = 3.1° to 70°, simulated for a wavelength of 1.5406 Å and lines 0.12° wide, each given by the reflection that adds the most at its top, and how far the learned potential's own cell would shift that
| h k l | d (Å) | 2θ (°) | Peak's height (highest = 100) | Shift in 2θ (°) |
| --- | --- | --- | --- | --- |
| 0 1 −3 | 3.568 | 24.94 | 56 | −0.04 |
| −1 1 1 | 3.552 | 25.05 | 51 | −0.13 |
| 1 2 2 | 3.467 | 25.68 | 41 | −0.08 |
| 1 −1 2 | 3.263 | 27.31 | 49 | −0.22 |
| 0 2 3 | 3.212 | 27.75 | 100 | −0.16 |
| 2 1 1 | 2.507 | 35.79 | 29 | 0.09 |

Mean square displacements in S98 at 300 K, in the learned potential (Å²)
| B | O | Sn | Pb |
| --- | --- | --- | --- |
| 0.0205 | 0.0346 | 0.0198 | 0.0208 |

Limits and warnings
Texture, absorption, anomalous scattering and diffuse scattering are left out.
No thermal expansion could be calculated for S98, so its cell is the static one, and a warm sample's lines would shift.
Neutrons are strongly absorbed by natural B, and that absorption is left out.
With the force constants interpolated between the supercell's own wave vectors, S98 has imaginary modes down to 0.16i THz, which are left out of any sum that meets them. At q = (0, 1/8, 1/8) in the conventional cell's reciprocal axes, interpolation gives 0.16i THz, and a supercell that holds that wave vector gives 0.17 THz. So that mode is an artefact of the interpolation.
In S98 61% of the rms force at 600 K isn't harmonic, so its values at that temperature and above are rough.
For O in S98 46% of the rms force isn't harmonic at 300 K, so that element's motion is rough from there.
No separate long-range electric term is added to the phonons, so the splitting of longitudinal from transverse optical modes is missing at Γ and rough near it.
